# More states and competing phases in DFT: AgB3PbF12

DFT here is VASP in r²SCAN+rVV10.

S138, as DFT relaxed it:
P1; a 6.139, b 8.940, c 8.950, α 60.6, β 90.0, γ 90.0
Ag 0.981 0.482 0.470
Ag 0.481 0.534 0.518
B 0.725 0.608 0.101
B 0.225 0.409 0.886
B 0.742 0.120 0.783
B 0.734 0.801 0.594
B 0.234 0.217 0.393
B 0.242 0.896 0.205
Pb 0.733 0.173 0.162
Pb 0.233 0.843 0.826
F 0.742 0.050 0.961
F 0.227 0.521 0.953
F 0.231 0.040 0.504
F 0.731 0.978 0.484
F 0.729 0.495 0.036
F 0.243 0.966 0.027
F 0.924 0.693 0.073
F 0.936 0.079 0.730
F 0.893 0.758 0.720
F 0.028 0.273 0.318
F 0.064 0.957 0.256
F 0.057 0.289 0.961
F 0.563 0.060 0.733
F 0.529 0.744 0.671
F 0.391 0.258 0.266
F 0.437 0.937 0.259
F 0.556 0.726 0.026
F 0.425 0.325 0.913
F 0.185 0.504 0.706
F 0.732 0.302 0.704
F 0.780 0.716 0.499
F 0.283 0.302 0.486
F 0.231 0.715 0.284
F 0.685 0.512 0.281
Ag has 7 F at 2.40–2.83 Å; B has 4 F at 1.39–1.42 Å; Pb has 9 F at 2.52–2.72 Å.

The relaxation of S138 on the coarser k-mesh, printed by the script:
step   energy/eV  volume/Å³  force/(eV/Å)  pressure/GPa  cycles
   1  -355.44013      452.5        0.3332         0.656      10
   2  -355.49029    443.503        0.3185         0.892      14
   3  -355.54488    436.492         0.208         0.462      11
   4  -355.56673    432.827        0.1442         0.091      13
   5  -355.55493    429.656        0.3475         -0.17      12
   6  -355.57987    430.813        0.1458        -0.188      11
   7  -355.58892    428.888        0.2055        -0.212      12
   8  -355.59871    427.349        0.2859        -0.257      12
   9  -355.61055    425.952        0.2664        -0.215      12
  10   -355.6192     424.78        0.2388        -0.134      14
  11   -355.6291    426.523        0.2852         0.208      11
  12  -355.63481    426.473        0.3173         0.063      12
  13  -355.64215    425.926        0.2329         0.198      11
  14  -355.65198    426.334        0.2233         0.116      11
  15  -355.66185     426.72        0.2218         0.118      10
  16   -355.6799    428.714        0.3308         0.167      13
  17  -355.69008    426.665        0.4168        -0.103      13
  18  -355.69068    427.956        0.5638         -0.14      12
  19   -355.7334    429.509        0.5042         0.043      13
  20  -355.74281    430.019        0.5665        -0.343      12
  21  -355.73757    429.975         0.638        -0.049      12
  22  -355.78057    428.787        0.4863        -0.025      13
  23  -355.79554     429.48        0.4263         0.523      12
  24  -355.79944    429.769        0.7025        -0.427      12
  25  -355.83195    429.379        0.5529         0.081      11
  26  -355.84402    428.417         0.484        -0.205      12
  27  -355.86097    428.587        0.4423        -0.403      12
  28  -355.87358    429.984         0.327         0.101      11
  29  -355.87512    429.729        0.2978        -0.138      12
  30   -355.8865    427.803        0.2547         0.067      12
  31  -355.88626    428.881        0.5007        -0.578      11
  32  -355.90871    430.054        0.1449        -0.023      11
  33  -355.91507    428.878        0.2149        -0.135      11
  34  -355.91808    428.878         0.275        -0.392      11
  35  -355.90962    429.046        0.3764         0.053      12
  36  -355.92377    428.251        0.1279         0.127      11
  37  -355.92375    429.678        0.1354        -0.034      12
  38  -355.92814    428.734        0.0749        -0.149      11
  39  -355.92697    426.959        0.1508        -0.034      13
  40  -355.92944    427.555        0.0709          0.09      12
  41  -355.92903    427.622        0.0892        -0.035      11
  42  -355.92655    427.622        0.0867        -0.058       9
  43  -355.90723    419.123        0.1016         0.529      10
  44  -355.92815    427.733        0.0344        -0.055      14

VASP's OSZICAR for S138, on the final 4×3×3 k-mesh:
       N       E                     dE             d eps       ncg     rms          rms(c)
DAV:   1    -0.355942910931E+03   -0.35594E+03   -0.63968E+00  8508   0.187E+01    0.183E+00
DAV:   2    -0.355934304959E+03    0.86060E-02   -0.54724E-01 10492   0.530E+00    0.107E+00
DAV:   3    -0.355929631533E+03    0.46734E-02   -0.10907E-01 11028   0.192E+00    0.452E-01
DAV:   4    -0.355928256876E+03    0.13747E-02   -0.91886E-03 10164   0.721E-01    0.245E-01
DAV:   5    -0.355928124054E+03    0.13282E-03   -0.31513E-03 10188   0.368E-01    0.449E-02
DAV:   6    -0.355928137633E+03   -0.13579E-04   -0.23868E-04 10660   0.118E-01    0.284E-02
DAV:   7    -0.355928145196E+03   -0.75630E-05   -0.13110E-04  9924   0.772E-02    0.161E-02
DAV:   8    -0.355928145789E+03   -0.59314E-06   -0.24624E-05  5508   0.481E-02
   1 F= -.35592815E+03 E0= -.35592815E+03  d E =-.260376E-66

S3, as DFT relaxed it:
P63/m; a 8.966, b 8.966, c 6.196, α 90.0, β 90.0, γ 120.0
Ag 2b 0.000 0.000 0.000
B 6h 0.100 0.706 0.750
Pb 2c 0.667 0.333 0.750
F 12i 0.202 0.758 0.565
F 6h 0.472 0.462 0.750
F 6h 0.211 0.998 0.250
Ag has 6 F at 2.45 Å; B has 4 F at 1.39–1.42 Å; Pb has 9 F at 2.53–2.61 Å.

The relaxation of S3 on the coarser k-mesh, printed by the script:
step   energy/eV  volume/Å³  force/(eV/Å)  pressure/GPa  cycles
   1  -355.80306    443.899        0.2763         0.643       9
   2  -355.85668    435.075         0.251         0.804      11
   3  -355.84973    423.887        0.1855        -0.532      13
   4  -355.88462    431.392        0.0321         0.041      12

VASP's OSZICAR for S3, on the final 4×3×3 k-mesh:
       N       E                     dE             d eps       ncg     rms          rms(c)
DAV:   1    -0.355903556622E+03   -0.35590E+03   -0.63653E+00  4048   0.186E+01    0.184E+00
DAV:   2    -0.355892137406E+03    0.11419E-01   -0.53720E-01  5104   0.530E+00    0.108E+00
DAV:   3    -0.355887382381E+03    0.47550E-02   -0.10755E-01  5192   0.193E+00    0.445E-01
DAV:   4    -0.355885993133E+03    0.13892E-02   -0.97994E-03  4864   0.756E-01    0.236E-01
DAV:   5    -0.355885893524E+03    0.99609E-04   -0.29846E-03  4896   0.352E-01    0.462E-02
DAV:   6    -0.355885900705E+03   -0.71811E-05   -0.23140E-04  5056   0.119E-01    0.279E-02
DAV:   7    -0.355885926338E+03   -0.25633E-04   -0.13815E-04  4984   0.782E-02    0.176E-02
DAV:   8    -0.355885933174E+03   -0.68354E-05   -0.35263E-05  3040   0.515E-02
   1 F= -.35588593E+03 E0= -.35588593E+03  d E =-.581072E-60

S12, as DFT relaxed it:
P21; a 8.646, b 5.026, c 10.184, α 90.0, β 106.3, γ 90.0
Ag 2a 0.728 0.281 0.119
B 2a 0.707 0.222 0.470
B 2a 0.001 0.273 0.864
B 2a 0.511 0.754 0.183
Pb 2a 0.733 0.776 0.737
F 2a 0.884 0.762 0.009
F 2a 0.981 0.011 0.203
F 2a 0.984 0.551 0.215
F 2a 0.247 0.911 0.424
F 2a 0.234 0.471 0.475
F 2a 0.443 0.006 0.137
F 2a 0.437 0.558 0.084
F 2a 0.475 0.688 0.304
F 2a 0.674 0.761 0.197
F 2a 0.844 0.268 0.880
F 2a 0.538 0.205 0.424
F 2a 0.770 0.286 0.364
Ag has 10 F at 2.42–2.89 Å; B has 4 F at 1.37–1.42 Å; Pb has 9 F at 2.45–2.90 Å.

The relaxation of S12 on the coarser k-mesh, printed by the script:
step   energy/eV  volume/Å³  force/(eV/Å)  pressure/GPa  cycles
   1  -355.64639     455.85        0.3283         0.644      10
   2  -355.69601    446.789        0.3345          0.92      16
   3  -355.76118    436.271        0.2735         0.552      14
   4  -355.79489    428.937        0.1863         0.375      14
   5  -355.81256    424.073        0.1573         0.184      14
   6  -355.77191    421.805        0.5565        -0.231      14
   7  -355.81693    425.711         0.087         -0.14      11
   8  -355.81999    425.018        0.1842        -0.033      10
   9  -355.82134    425.247        0.1188        -0.013      11
  10  -355.82224    424.859        0.1249             0      13
  11  -355.82356    424.722        0.0636         -0.01      13
  12  -355.82352    424.474        0.0737        -0.016      12
  13  -355.82429    424.026        0.0594         0.057      13
  14  -355.82422    424.834        0.0653         0.003      12
  15  -355.82496    424.732        0.0323        -0.061      12

VASP's OSZICAR for S12, on the final 5×3×3 k-mesh:
       N       E                     dE             d eps       ncg     rms          rms(c)
DAV:   1    -0.355843611873E+03   -0.35584E+03   -0.63517E+00 10428   0.188E+01    0.183E+00
DAV:   2    -0.355831424430E+03    0.12187E-01   -0.54889E-01 12988   0.555E+00    0.106E+00
DAV:   3    -0.355826156702E+03    0.52677E-02   -0.11220E-01 12636   0.193E+00    0.436E-01
DAV:   4    -0.355824850535E+03    0.13062E-02   -0.10519E-02 12100   0.800E-01    0.228E-01
DAV:   5    -0.355824575180E+03    0.27535E-03   -0.27851E-03 12724   0.394E-01    0.478E-02
DAV:   6    -0.355824577197E+03   -0.20171E-05   -0.53508E-04 13084   0.149E-01    0.335E-02
DAV:   7    -0.355824560266E+03    0.16932E-04   -0.20346E-04 10876   0.959E-02    0.173E-02
DAV:   8    -0.355824553582E+03    0.66842E-05   -0.43811E-05  8220   0.554E-02
   1 F= -.35582455E+03 E0= -.35582455E+03  d E =-.521537E-46

S15, as DFT relaxed it:
P1; a 4.888, b 8.915, c 11.106, α 67.2, β 87.6, γ 90.0
Ag 0.237 0.012 0.274
Ag 0.802 0.056 0.710
B 0.297 0.332 0.983
B 0.723 0.732 0.980
B 0.304 0.381 0.615
B 0.739 0.763 0.343
B 0.738 0.257 0.354
B 0.310 0.879 0.624
Pb 0.813 0.560 0.719
Pb 0.234 0.521 0.237
F 0.738 0.922 0.336
F 0.472 0.724 0.318
F 0.568 0.321 0.643
F 0.110 0.289 0.712
F 0.481 0.741 0.051
F 0.889 0.611 0.064
F 0.069 0.421 0.922
F 0.507 0.351 0.888
F 0.469 0.218 0.337
F 0.830 0.157 0.473
F 0.185 0.887 0.512
F 0.171 0.758 0.733
F 0.737 0.423 0.342
F 0.918 0.255 0.252
F 0.306 0.540 0.617
F 0.588 0.837 0.619
F 0.388 0.395 0.073
F 0.227 0.169 0.047
F 0.652 0.689 0.877
F 0.858 0.882 0.931
F 0.300 0.026 0.641
F 0.231 0.390 0.493
F 0.927 0.755 0.245
F 0.816 0.653 0.464
Ag has 7 F at 2.37–2.75 Å; B has 4 F at 1.37–1.44 Å; Pb has 10 F at 2.50–2.86 Å.

The relaxation of S15 on the coarser k-mesh, printed by the script:
step   energy/eV  volume/Å³  force/(eV/Å)  pressure/GPa  cycles
   1  -355.55366    464.125        0.3325         0.657      10
   2  -355.59332      454.9        0.3289         0.936      14
   3  -355.62933    443.972        0.2924        -0.054      15
   4  -355.63447    445.647        0.2885        -0.085      11
   5  -355.63904    447.792        0.1726         0.164      11
   6   -355.6445     446.43        0.1607        -0.005      11
   7  -355.64348     445.06        0.1551         -0.17      11
   8  -355.64772    445.485        0.0658         0.024      11
   9  -355.64815    445.859        0.0834          0.02      13
  10   -355.6497    445.615        0.0279        -0.044      12

VASP's OSZICAR for S15, on the final 5×3×3 k-mesh:
       N       E                     dE             d eps       ncg     rms          rms(c)
DAV:   1    -0.355671967978E+03   -0.35567E+03   -0.64564E+00 10356   0.186E+01    0.185E+00
DAV:   2    -0.355653841479E+03    0.18126E-01   -0.50846E-01 12268   0.525E+00    0.106E+00
DAV:   3    -0.355650459048E+03    0.33824E-02   -0.10915E-01 11804   0.174E+00    0.426E-01
DAV:   4    -0.355649495944E+03    0.96310E-03   -0.90792E-03 12164   0.761E-01    0.215E-01
DAV:   5    -0.355649673174E+03   -0.17723E-03   -0.22786E-03 11988   0.323E-01    0.424E-02
DAV:   6    -0.355649707806E+03   -0.34633E-04   -0.23525E-04 13036   0.117E-01    0.183E-02
DAV:   7    -0.355649713122E+03   -0.53160E-05   -0.32266E-05  7156   0.404E-02
   1 F= -.35564971E+03 E0= -.35564971E+03  d E =-.213823E-66

S29, as DFT relaxed it:
P1; a 4.564, b 9.649, c 10.208, α 92.6, β 93.7, γ 92.0
Ag 0.287 0.889 0.812
Ag 0.734 0.097 0.198
B 0.762 0.298 0.488
B 0.268 0.691 0.528
B 0.178 0.339 0.127
B 0.808 0.127 0.835
B 0.699 0.646 0.889
B 0.229 0.857 0.179
Pb 0.246 0.392 0.756
Pb 0.781 0.595 0.260
F 0.725 0.268 0.828
F 0.767 0.539 0.796
F 0.568 0.367 0.569
F 0.451 0.619 0.444
F 0.872 0.354 0.127
F 0.312 0.715 0.186
F 0.159 0.596 0.616
F 0.993 0.249 0.570
F 0.118 0.131 0.826
F 0.311 0.436 0.224
F 0.391 0.643 0.891
F 0.365 0.935 0.283
F 0.419 0.800 0.597
F 0.241 0.204 0.158
F 0.738 0.075 0.954
F 0.303 0.908 0.060
F 0.799 0.774 0.850
F 0.619 0.190 0.414
F 0.029 0.739 0.450
F 0.280 0.371 0.006
F 0.673 0.048 0.731
F 0.920 0.854 0.187
F 0.827 0.617 0.011
F 0.883 0.396 0.406
Ag has 7 or 8 F at 2.44–2.89 Å; B has 4 F at 1.37–1.44 Å; Pb has 10 F at 2.49–2.94 Å.

The relaxation of S29 on the coarser k-mesh, printed by the script:
step   energy/eV  volume/Å³  force/(eV/Å)  pressure/GPa  cycles
   1  -355.50812    467.218        0.3231         0.647      12
   2  -355.54877    457.934        0.3268         0.895      14
   3  -355.57803    447.236        0.2684        -0.143      16
   4   -355.5812    449.283        0.1887        -0.132      12
   5  -355.58448    452.414        0.1096         0.165      12
   6  -355.59787    450.628         0.068         0.042      12
   7  -355.59618    447.932        0.1681        -0.147      11
   8  -355.60206    448.368        0.0511        -0.008      12
   9  -355.60179    448.203        0.0618        -0.062      12
  10  -355.60264    447.847        0.0293        -0.018      13

VASP's OSZICAR for S29, on the final 5×3×3 k-mesh:
       N       E                     dE             d eps       ncg     rms          rms(c)
DAV:   1    -0.355623406281E+03   -0.35562E+03   -0.64724E+00 10332   0.186E+01    0.184E+00
DAV:   2    -0.355607039209E+03    0.16367E-01   -0.51429E-01 12436   0.535E+00    0.106E+00
DAV:   3    -0.355603790516E+03    0.32487E-02   -0.11240E-01 11996   0.179E+00    0.437E-01
DAV:   4    -0.355602534465E+03    0.12561E-02   -0.92354E-03 12164   0.763E-01    0.223E-01
DAV:   5    -0.355602580806E+03   -0.46341E-04   -0.25737E-03 12396   0.359E-01    0.448E-02
DAV:   6    -0.355602563114E+03    0.17692E-04   -0.32642E-04 12900   0.126E-01    0.198E-02
DAV:   7    -0.355602548541E+03    0.14574E-04   -0.58616E-05  8716   0.514E-02    0.104E-02
DAV:   8    -0.355602517345E+03    0.31196E-04   -0.16852E-05  6028   0.440E-02    0.533E-03
DAV:   9    -0.355602486978E+03    0.30367E-04   -0.33731E-05  7668   0.338E-02    0.368E-03
DAV:  10    -0.355602488154E+03   -0.11757E-05   -0.11170E-05  6076   0.334E-02
   1 F= -.35560249E+03 E0= -.35560249E+03  d E =-.883061E-34

B2PbF8, as DFT relaxed it:
Fddd (origin choice 1); a 6.725, b 11.030, c 13.552, α 90.0, β 90.0, γ 90.0
B 16f 0.500 0.305 0.000
Pb 8b 0.500 0.000 0.000
F 32h 0.165 0.875 0.980
F 32h 0.039 0.226 0.582
B has 4 F at 1.38–1.43 Å; Pb has 12 F at 2.66–2.74 Å.

The relaxation of B2PbF8 on the coarser k-mesh, printed by the script:
step   energy/eV  volume/Å³  force/(eV/Å)  pressure/GPa  cycles
   1  -251.48153    251.933        0.3065         0.952       8
   2  -251.46603    246.927        0.3166         2.256      10
   3  -251.49842    251.307        0.0173         0.035      12

VASP's OSZICAR for B2PbF8, on the final 5×5×4 k-mesh:
       N       E                     dE             d eps       ncg     rms          rms(c)
DAV:   1    -0.251487547130E+03   -0.25149E+03   -0.39656E+00  9120   0.217E+01    0.141E+00
DAV:   2    -0.251501490541E+03   -0.13943E-01   -0.36352E-01 12608   0.508E+00    0.716E-01
DAV:   3    -0.251498672483E+03    0.28181E-02   -0.20048E-02 11584   0.980E-01    0.280E-01
DAV:   4    -0.251499807883E+03   -0.11354E-02   -0.31191E-03 11424   0.395E-01    0.103E-01
DAV:   5    -0.251499843666E+03   -0.35784E-04   -0.79603E-04 12184   0.320E-01    0.322E-02
DAV:   6    -0.251499834273E+03    0.93936E-05   -0.89218E-05 11136   0.106E-01    0.108E-02
DAV:   7    -0.251499838048E+03   -0.37751E-05   -0.86686E-06  6208   0.283E-02
   1 F= -.25149984E+03 E0= -.25149984E+03  d E =-.112250E-84

BPbF5, as DFT relaxed it:
Pna21; a 8.837, b 8.668, c 4.663, α 90.0, β 90.0, γ 90.0
B 4a 0.821 0.082 0.734
Pb 4a 0.995 0.683 0.742
F 4a 0.256 0.309 0.546
F 4a 0.978 0.091 0.715
F 4a 0.976 0.419 0.739
F 4a 0.225 0.882 0.515
F 4a 0.771 0.933 0.665
B has 4 F at 1.39–1.41 Å; Pb has 6 F at 2.30–2.68 Å.

The relaxation of BPbF5 on the coarser k-mesh, printed by the script:
step   energy/eV  volume/Å³  force/(eV/Å)  pressure/GPa  cycles
   1  -389.84091    365.747         0.324         0.995       9
   2  -389.85066     358.48        0.3319         1.665      11
   3  -389.90095    358.602        0.0499         0.113      11
   4  -389.90162    359.681        0.0427        -0.093      10
   5  -389.90612    359.544        0.0186        -0.098      11
   6  -389.90902    358.356        0.0346        -0.099      11
   7  -389.91008    356.548        0.0564        -0.101      12
   8  -389.91146    357.184        0.0153        -0.022      11

VASP's OSZICAR for BPbF5, on the final 5×3×3 k-mesh:
       N       E                     dE             d eps       ncg     rms          rms(c)
DAV:   1    -0.389922591442E+03   -0.38992E+03   -0.47881E+00  4704   0.190E+01    0.159E+00
DAV:   2    -0.389915453066E+03    0.71384E-02   -0.47772E-01  6128   0.593E+00    0.814E-01
DAV:   3    -0.389912119939E+03    0.33331E-02   -0.70072E-02  5960   0.163E+00    0.373E-01
DAV:   4    -0.389912669395E+03   -0.54946E-03   -0.38168E-03  6128   0.513E-01    0.215E-01
DAV:   5    -0.389912925289E+03   -0.25589E-03   -0.21524E-03  5664   0.390E-01    0.480E-02
DAV:   6    -0.389912918728E+03    0.65614E-05   -0.18911E-04  5424   0.150E-01    0.212E-02
DAV:   7    -0.389912931897E+03   -0.13169E-04   -0.36548E-05  3600   0.455E-02    0.420E-03
DAV:   8    -0.389912934239E+03   -0.23420E-05   -0.92985E-06  2496   0.372E-02
   1 F= -.38991293E+03 E0= -.38991293E+03  d E =-.300145E-17

AgB2PbF9, as DFT relaxed it:
P21; a 7.932, b 4.625, c 8.992, α 90.0, β 90.4, γ 90.0
Ag 2a 0.244 0.338 0.478
B 2a 0.877 0.333 0.306
B 2a 0.414 0.873 0.255
Pb 2a 0.801 0.816 0.990
F 2a 0.863 0.043 0.263
F 2a 0.093 0.815 0.015
F 2a 0.128 0.843 0.537
F 2a 0.506 0.462 0.876
F 2a 0.746 0.497 0.247
F 2a 0.495 0.454 0.619
F 2a 0.388 0.573 0.251
F 2a 0.256 0.012 0.261
F 2a 0.033 0.446 0.261
Ag has 8 F at 2.41–2.87 Å; B has 4 F at 1.39–1.42 Å; Pb has 7 F at 2.32–2.77 Å.

The relaxation of AgB2PbF9 on the coarser k-mesh, printed by the script:
step   energy/eV  volume/Å³  force/(eV/Å)  pressure/GPa  cycles
   1  -299.41804    340.382        0.3439         0.566       9
   2  -299.45239    333.615        0.3164         0.848      13
   3  -299.48025    327.327        0.1543          0.01      11
   4  -299.48363    329.601        0.1018        -0.099      11
   5  -299.48807    330.471        0.0703         0.064      11
   6  -299.49097    329.848        0.0392        -0.038      11

VASP's OSZICAR for AgB2PbF9, on the final 5×3×3 k-mesh:
       N       E                     dE             d eps       ncg     rms          rms(c)
DAV:   1    -0.299527459992E+03   -0.29953E+03   -0.50758E+00  5704   0.177E+01    0.175E+00
DAV:   2    -0.299500245910E+03    0.27214E-01   -0.46009E-01  7304   0.591E+00    0.100E+00
DAV:   3    -0.299493515149E+03    0.67308E-02   -0.98379E-02  6336   0.190E+00    0.359E-01
DAV:   4    -0.299493277959E+03    0.23719E-03   -0.98831E-03  6728   0.810E-01    0.169E-01
DAV:   5    -0.299493189053E+03    0.88906E-04   -0.15878E-03  6672   0.264E-01    0.451E-02
DAV:   6    -0.299493168750E+03    0.20303E-04   -0.28073E-04  6856   0.156E-01    0.242E-02
DAV:   7    -0.299493166155E+03    0.25951E-05   -0.65818E-05  5360   0.617E-02
   1 F= -.29949317E+03 E0= -.29949317E+03  d E =-.103282E-51

AgB5Pb2F20, as DFT relaxed it:
P1; a 6.723, b 10.955, c 11.087, α 60.9, β 82.0, γ 86.2
Ag 0.386 0.598 0.343
Ag 0.292 0.871 0.681
B 0.411 0.547 0.712
B 0.692 0.489 0.171
B 0.995 0.228 0.932
B 0.213 0.611 0.007
B 0.799 0.909 0.780
B 0.627 0.110 0.419
B 0.140 0.219 0.587
B 0.099 0.842 0.437
B 0.427 0.990 0.078
B 0.824 0.554 0.455
Pb 0.835 0.563 0.805
Pb 0.154 0.220 0.240
Pb 0.559 0.243 0.690
Pb 0.921 0.823 0.142
F 0.365 0.691 0.905
F 0.936 0.092 0.033
F 0.420 0.504 0.612
F 0.514 0.437 0.261
F 0.186 0.649 0.113
F 0.175 0.229 0.855
F 0.859 0.410 0.225
F 0.526 0.669 0.662
F 0.251 0.752 0.432
F 0.243 0.342 0.550
F 0.732 0.777 0.815
F 0.826 0.114 0.358
F 0.997 0.892 0.318
F 0.947 0.218 0.650
F 0.502 0.164 0.313
F 0.629 0.996 0.754
F 0.554 0.890 0.170
F 0.543 0.077 0.953
F 0.708 0.676 0.393
F 0.724 0.444 0.458
F 0.009 0.581 0.368
F 0.855 0.519 0.589
F 0.284 0.918 0.056
F 0.332 0.069 0.137
F 0.611 0.193 0.485
F 0.944 0.957 0.666
F 0.184 0.958 0.435
F 0.254 0.107 0.680
F 0.881 0.905 0.893
F 0.576 0.972 0.515
F 0.964 0.775 0.558
F 0.134 0.207 0.467
F 0.671 0.490 0.046
F 0.212 0.574 0.749
F 0.033 0.637 0.947
F 0.843 0.294 0.848
F 0.493 0.440 0.828
F 0.715 0.628 0.146
F 0.259 0.469 0.064
F 0.016 0.307 0.002
Ag has 6 or 9 F at 2.36–2.84 Å; B has 4 F at 1.38–1.43 Å; Pb has 8 to 10 F at 2.44–2.91 Å.

The relaxation of AgB5Pb2F20 on the coarser k-mesh, printed by the script:
step   energy/eV  volume/Å³  force/(eV/Å)  pressure/GPa  cycles
   1   -606.5294    725.905         0.334         0.708       8
   2  -606.56689    711.482        0.3363         1.215      12
   3  -606.61769    707.006        0.2573        -0.341      12
   4  -606.63059    710.953        0.1449        -0.241      11
   5  -606.63903    710.179        0.0958        -0.014      10
   6  -606.64301    706.297        0.1068         0.039      12
   7  -606.64719    706.539        0.1614          -0.1      11
   8  -606.64885    708.787        0.0702        -0.068      10
   9  -606.65096    708.938        0.0642        -0.057      12
  10  -606.65112    707.279        0.0802        -0.093      12
  11  -606.65234     705.66         0.062        -0.166      10
  12  -606.64594    700.822        0.1083          0.08      10
  13   -606.6526    703.737        0.0605          0.12      12
  14  -606.65359    704.846        0.0606         0.051      12
  15   -606.6547    706.405        0.0397        -0.075      12

VASP's OSZICAR for AgB5Pb2F20, on the final 4×3×3 k-mesh:
       N       E                     dE             d eps       ncg     rms          rms(c)
DAV:   1    -0.606703638832E+03   -0.60670E+03   -0.98475E+00 13760   0.180E+01    0.234E+00
DAV:   2    -0.606662539140E+03    0.41100E-01   -0.87670E-01 16570   0.549E+00    0.131E+00
DAV:   3    -0.606656950669E+03    0.55885E-02   -0.18186E-01 15610   0.177E+00    0.537E-01
DAV:   4    -0.606656184671E+03    0.76600E-03   -0.15859E-02 17670   0.805E-01    0.247E-01
DAV:   5    -0.606656674196E+03   -0.48952E-03   -0.26574E-03 16400   0.264E-01    0.504E-02
DAV:   6    -0.606656700266E+03   -0.26069E-04   -0.29872E-04 18480   0.105E-01    0.228E-02
DAV:   7    -0.606656716235E+03   -0.15969E-04   -0.20760E-05  8200   0.338E-02
   1 F= -.60665672E+03 E0= -.60665672E+03  d E =-.220520E-51

AgB5PbF18, as DFT relaxed it:
P1; a 5.604, b 6.474, c 9.242, α 73.9, β 80.1, γ 72.9
Ag 0.490 0.685 0.414
B 0.586 0.979 0.852
B 0.020 0.196 0.586
B 0.489 0.224 0.327
B 0.032 0.799 0.178
B 0.497 0.614 0.788
Pb 0.028 0.392 0.039
F 0.232 0.670 0.100
F 0.414 0.843 0.823
F 0.646 0.637 0.655
F 0.617 0.126 0.719
F 0.052 0.254 0.706
F 0.623 0.468 0.908
F 0.834 0.694 0.203
F 0.954 0.015 0.086
F 0.447 0.073 0.965
F 0.879 0.338 0.482
F 0.359 0.342 0.436
F 0.097 0.807 0.313
F 0.277 0.565 0.782
F 0.803 0.821 0.893
F 0.127 0.992 0.571
F 0.626 0.016 0.396
F 0.311 0.201 0.244
F 0.647 0.347 0.229
Ag has 6 F at 2.37–2.65 Å; B has 3 or 4 F at 1.32–1.58 Å; Pb has 9 F at 2.49–2.76 Å.

The relaxation of AgB5PbF18 on the coarser k-mesh, printed by the script:
step   energy/eV  volume/Å³  force/(eV/Å)  pressure/GPa  cycles
   1  -233.22038    322.821        0.3191          0.65      11
   2  -233.24625    316.406        0.3294         0.932      12
   3   -233.2755    308.513        0.3038         0.103      13
   4  -233.27166    306.419        0.3193        -0.074      12
   5  -233.28684    308.961        0.0849        -0.034      11
   6  -233.29097    308.553        0.1426        -0.195      10
   7  -233.29406    307.945        0.0809        -0.148      12
   8  -233.29481    306.995        0.0486         0.029      10
   9  -233.29602    307.011        0.0436        -0.061      11
  10  -233.29612    307.041        0.0694        -0.193      11
  11  -233.29649     306.41        0.0361        -0.066      12

VASP's OSZICAR for AgB5PbF18, on the final 5×4×3 k-mesh:
       N       E                     dE             d eps       ncg     rms          rms(c)
DAV:   1    -0.233345672386E+03   -0.23335E+03   -0.48885E+00 10288   0.190E+01    0.170E+00
DAV:   2    -0.233300165342E+03    0.45507E-01   -0.33066E-01 11568   0.511E+00    0.928E-01
DAV:   3    -0.233295465052E+03    0.47003E-02   -0.98359E-02 11248   0.184E+00    0.337E-01
DAV:   4    -0.233295705490E+03   -0.24044E-03   -0.81459E-03 11872   0.783E-01    0.147E-01
DAV:   5    -0.233295839757E+03   -0.13427E-03   -0.99816E-04 11712   0.221E-01    0.409E-02
DAV:   6    -0.233295844037E+03   -0.42800E-05   -0.17749E-04 11936   0.122E-01    0.148E-02
DAV:   7    -0.233295845559E+03   -0.15225E-05   -0.22443E-05  7128   0.435E-02
   1 F= -.23329585E+03 E0= -.23329585E+03  d E =-.727386E-21
